# More states and competing phases in DFT: K2AgPb3AuO6

DFT here is VASP in r²SCAN+rVV10.

S41, as DFT relaxed it:
P1; a 6.349, b 6.759, c 11.637, α 91.3, β 104.6, γ 104.4
K 0.600 0.113 0.984
K 0.686 0.881 0.259
K 0.563 0.592 0.978
K 0.040 0.201 0.824
Ag 0.142 0.278 0.394
Ag 0.891 0.608 0.555
Pb 0.142 0.995 0.133
Pb 0.265 0.802 0.417
Pb 0.984 0.696 0.849
Pb 0.450 0.330 0.624
Pb 0.138 0.498 0.135
Pb 0.625 0.367 0.293
Au 0.479 0.857 0.734
Au 0.866 0.096 0.541
O 0.383 0.549 0.309
O 0.915 0.443 0.963
O 0.594 0.602 0.755
O 0.002 0.716 0.222
O 0.319 0.788 0.072
O 0.368 0.298 0.102
O 0.380 0.071 0.312
O 0.903 0.917 0.965
O 0.808 0.330 0.631
O 0.392 0.120 0.755
O 0.957 0.204 0.190
O 0.944 0.867 0.464
K has 4 to 6 O at 2.55–2.85 Å; Ag has 2 or 3 O at 2.07–2.62 Å; Pb has 3 to 6 O at 2.10–2.46 Å; Au has 2 O at 2.00–2.03 Å.

The relaxation of S41 on the coarser k-mesh, printed by the script:
step   energy/eV  volume/Å³  force/(eV/Å)  pressure/GPa  cycles
   1  -599.04431    464.302        0.5078         1.578       9
   2  -599.03448    473.642        0.4962         0.721      15
   3  -599.12114    466.508        0.0411         0.072      13
   4  -599.12298     466.04        0.0156         0.018      12

VASP's OSZICAR for S41, on the final 4×4×2 k-mesh:
       N       E                     dE             d eps       ncg     rms          rms(c)
DAV:   1    -0.599186878920E+03   -0.59919E+03   -0.52123E+00 10952   0.223E+01    0.543E+00
DAV:   2    -0.599140616979E+03    0.46262E-01   -0.86037E-01 12136   0.994E+00    0.328E+00
DAV:   3    -0.599107677086E+03    0.32940E-01   -0.14069E-01 12776   0.441E+00    0.111E+00
DAV:   4    -0.599108968988E+03   -0.12919E-02   -0.69787E-02 11584   0.214E+00    0.463E-01
DAV:   5    -0.599108265006E+03    0.70398E-03   -0.13760E-02 11840   0.109E+00    0.251E-01
DAV:   6    -0.599108168108E+03    0.96899E-04   -0.13919E-03 12488   0.397E-01    0.127E-01
DAV:   7    -0.599108150162E+03    0.17946E-04   -0.54480E-04 11736   0.198E-01    0.305E-02
DAV:   8    -0.599108157033E+03   -0.68718E-05   -0.17006E-04 10800   0.127E-01    0.179E-02
DAV:   9    -0.599108158866E+03   -0.18328E-05   -0.14214E-05  5896   0.368E-02
   1 F= -.59910816E+03 E0= -.59910816E+03  d E =-.600664E-28

S66, as DFT relaxed it:
P1; a 8.762, b 9.661, c 12.196, α 106.9, β 98.4, γ 99.5
K 0.726 0.757 0.492
K 0.991 0.006 0.494
K 0.752 0.250 0.000
K 0.042 0.484 0.021
K 0.244 0.257 0.488
K 0.239 0.752 0.993
K 0.513 0.991 0.003
K 0.342 0.559 0.343
Ag 0.762 0.513 0.766
Ag 0.745 0.003 0.251
Ag 0.580 0.465 0.547
Ag 0.248 0.003 0.751
Pb 0.003 0.252 0.748
Pb 0.606 0.088 0.682
Pb 0.397 0.424 0.809
Pb 0.997 0.751 0.247
Pb 0.610 0.573 0.161
Pb 0.379 0.922 0.318
Pb 0.494 0.752 0.741
Pb 0.103 0.577 0.676
Pb 0.895 0.928 0.816
Pb 0.488 0.250 0.246
Pb 0.102 0.073 0.166
Pb 0.875 0.432 0.331
Au 0.747 0.732 0.988
Au 0.756 0.252 0.499
Au 0.257 0.232 0.988
Au 0.230 0.783 0.515
O 0.158 0.482 0.827
O 0.843 0.023 0.667
O 0.802 0.325 0.808
O 0.213 0.185 0.699
O 0.026 0.186 0.909
O 0.982 0.296 0.580
O 0.140 0.984 0.322
O 0.849 0.514 0.172
O 0.774 0.809 0.283
O 0.220 0.699 0.214
O 0.008 0.718 0.421
O 0.970 0.766 0.070
O 0.653 0.981 0.827
O 0.345 0.521 0.656
O 0.282 0.815 0.795
O 0.700 0.674 0.687
O 0.520 0.698 0.905
O 0.464 0.822 0.586
O 0.629 0.488 0.325
O 0.348 0.013 0.165
O 0.264 0.287 0.277
O 0.712 0.193 0.211
O 0.527 0.232 0.426
O 0.481 0.288 0.076
K has 3 or 6 O at 2.45–2.92 Å; Ag has 2 O at 2.07–2.23 Å; Pb has 3 to 6 O at 2.13–2.65 Å; Au has 2 O at 1.99–2.03 Å.

The relaxation of S66 on the coarser k-mesh, printed by the script:
step    energy/eV  volume/Å³  force/(eV/Å)  pressure/GPa  cycles
   1  -1198.27649    948.377        0.4671         1.509       9
   2  -1198.24663    967.455        0.4561         0.666      13
   3  -1198.40333    951.625         0.173          0.48      16
   4  -1198.41871    951.832         0.073         0.007      12
   5  -1198.42601    953.153         0.022        -0.057      12

VASP's OSZICAR for S66, on the final 3×3×2 k-mesh:
       N       E                     dE             d eps       ncg     rms          rms(c)
DAV:   1    -0.119849535121E+04   -0.11985E+04   -0.10510E+01  9680   0.177E+01    0.521E+00
DAV:   2    -0.119842223092E+04    0.73120E-01   -0.14781E+00 11760   0.775E+00    0.582E+00
DAV:   3    -0.119842833473E+04   -0.61038E-02   -0.13038E-01 12030   0.174E+00    0.511E+00
DAV:   4    -0.119842868172E+04   -0.34699E-03   -0.67397E-02 11730   0.217E+00    0.168E+00
DAV:   5    -0.119842143153E+04    0.72502E-02   -0.29408E-02 12030   0.117E+00    0.820E-01
DAV:   6    -0.119842080993E+04    0.62159E-03   -0.82187E-03 11580   0.542E-01    0.523E-01
DAV:   7    -0.119842084636E+04   -0.36423E-04   -0.15244E-03 11900   0.179E-01    0.305E-01
DAV:   8    -0.119842073605E+04    0.11030E-03   -0.50306E-04 10640   0.164E-01    0.119E-01
DAV:   9    -0.119842074027E+04   -0.42145E-05   -0.24694E-04 10710   0.797E-02    0.228E-02
DAV:  10    -0.119842073908E+04    0.11843E-05   -0.22913E-05  5170   0.413E-02
   1 F= -.11984207E+04 E0= -.11984207E+04  d E =-.213613-140

S47, as DFT relaxed it:
P1; a 5.982, b 11.633, c 14.033, α 94.1, β 96.1, γ 99.1
K 0.990 0.761 0.613
K 0.516 0.239 0.395
K 0.011 0.259 0.360
K 0.505 0.754 0.116
K 0.536 0.929 0.510
K 0.005 0.750 0.125
K 0.482 0.242 0.886
K 0.982 0.248 0.879
Ag 0.488 0.710 0.675
Ag 0.490 0.993 0.995
Ag 0.497 0.494 0.750
Ag 0.509 0.496 0.248
Pb 0.468 0.999 0.745
Pb 0.950 0.918 0.849
Pb 0.018 0.576 0.385
Pb 0.517 0.510 0.497
Pb 0.027 0.441 0.607
Pb 0.020 0.075 0.134
Pb 0.513 0.003 0.246
Pb 0.994 0.935 0.352
Pb 0.999 0.568 0.888
Pb 0.495 0.499 0.999
Pb 0.993 0.431 0.110
Pb 0.002 0.090 0.647
Au 0.492 0.746 0.873
Au 0.481 0.263 0.635
Au 0.526 0.739 0.354
Au 0.497 0.255 0.127
O 0.761 0.923 0.695
O 0.306 0.823 0.775
O 0.245 0.971 0.614
O 0.688 0.562 0.640
O 0.718 0.665 0.451
O 0.221 0.596 0.537
O 0.822 0.427 0.461
O 0.310 0.348 0.539
O 0.323 0.451 0.360
O 0.724 0.046 0.382
O 0.693 0.172 0.213
O 0.211 0.083 0.286
O 0.815 0.924 0.201
O 0.336 0.830 0.273
O 0.301 0.956 0.107
O 0.697 0.549 0.138
O 0.686 0.665 0.963
O 0.193 0.580 0.037
O 0.797 0.419 0.960
O 0.301 0.337 0.038
O 0.297 0.447 0.860
O 0.682 0.037 0.885
O 0.649 0.173 0.725
O 0.168 0.076 0.798
K has 3 or 6 O at 2.47–2.97 Å; Ag has 2 or 4 O at 2.06–2.71 Å; Pb has 3 to 6 O at 2.13–2.70 Å; Au has 2 O at 1.99–2.03 Å.

The relaxation of S47 on the coarser k-mesh, printed by the script:
step    energy/eV  volume/Å³  force/(eV/Å)  pressure/GPa  cycles
   1  -1198.30486    949.534        0.4409         1.521      10
   2   -1198.2866    968.637        0.4288         0.692      16
   3  -1198.44909    954.951        0.0461         0.051      13
   4  -1198.45176    954.982        0.0167         0.024      12

VASP's OSZICAR for S47, on the final 4×2×2 k-mesh:
       N       E                     dE             d eps       ncg     rms          rms(c)
DAV:   1    -0.119858118282E+04   -0.11986E+04   -0.10506E+01 13250   0.210E+01    0.607E+00
DAV:   2    -0.119849696605E+04    0.84217E-01   -0.18489E+00 13920   0.103E+01    0.554E+00
DAV:   3    -0.119847569863E+04    0.21267E-01   -0.19166E-01 13950   0.265E+00    0.420E+00
DAV:   4    -0.119845108303E+04    0.24616E-01   -0.63269E-02 14370   0.383E+00    0.618E-01
DAV:   5    -0.119845517402E+04   -0.40910E-02   -0.76358E-02 13900   0.129E+00    0.444E-01
DAV:   6    -0.119845480759E+04    0.36643E-03   -0.95870E-03 14040   0.610E-01    0.371E-01
DAV:   7    -0.119845455272E+04    0.25487E-03   -0.12321E-03 14040   0.251E-01    0.253E-01
DAV:   8    -0.119845417258E+04    0.38014E-03   -0.20563E-03 14190   0.409E-01    0.975E-02
DAV:   9    -0.119845421744E+04   -0.44861E-04   -0.58886E-04 12590   0.160E-01    0.333E-02
DAV:  10    -0.119845421714E+04    0.30056E-06   -0.41745E-05  7640   0.674E-02
   1 F= -.11984542E+04 E0= -.11984542E+04  d E =-.490491E-25

S243, as DFT relaxed it:
P1; a 6.279, b 6.824, c 11.508, α 87.1, β 79.5, γ 77.9
K 0.572 0.857 0.729
K 0.895 0.736 0.172
K 0.437 0.630 0.012
K 0.792 0.248 0.178
Ag 0.213 0.216 0.614
Ag 0.634 0.573 0.452
Pb 0.362 0.148 0.019
Pb 0.997 0.991 0.871
Pb 0.107 0.758 0.579
Pb 0.217 0.417 0.342
Pb 0.018 0.499 0.867
Pb 0.666 0.340 0.704
Au 0.395 0.869 0.260
Au 0.642 0.056 0.462
O 0.930 0.533 0.687
O 0.103 0.433 0.038
O 0.480 0.569 0.253
O 0.233 0.708 0.801
O 0.779 0.782 0.921
O 0.761 0.306 0.889
O 0.926 0.041 0.687
O 0.093 0.976 0.039
O 0.446 0.334 0.470
O 0.354 0.164 0.228
O 0.242 0.193 0.815
O 0.833 0.784 0.466
K has 3 to 6 O at 2.54–3.03 Å; Ag has 2 or 4 O at 2.12–2.56 Å; Pb has 3 to 6 O at 2.11–2.58 Å; Au has 2 O at 1.99–2.03 Å.

The relaxation of S243 on the coarser k-mesh, printed by the script:
step   energy/eV  volume/Å³  force/(eV/Å)  pressure/GPa  cycles
   1  -598.63424    476.325        0.5047         1.503      10
   2  -598.62258    466.836        0.5389         2.118      14
   3  -598.72203    474.123        0.1205         0.163      12
   4   -598.7268     472.76        0.0438         0.007      12
   5   -598.7257    472.948        0.1281        -0.078      12
   6   -598.7272    473.953         0.035        -0.107      12

VASP's OSZICAR for S243, on the final 4×4×2 k-mesh:
       N       E                     dE             d eps       ncg     rms          rms(c)
DAV:   1    -0.598833555789E+03   -0.59883E+03   -0.52229E+00 11008   0.213E+01    0.529E+00
DAV:   2    -0.598788882057E+03    0.44674E-01   -0.83273E-01 12280   0.992E+00    0.323E+00
DAV:   3    -0.598761352089E+03    0.27530E-01   -0.14746E-01 12792   0.516E+00    0.112E+00
DAV:   4    -0.598761696952E+03   -0.34486E-03   -0.73825E-02 12144   0.241E+00    0.431E-01
DAV:   5    -0.598761232076E+03    0.46488E-03   -0.15686E-02 11800   0.113E+00    0.228E-01
DAV:   6    -0.598761145844E+03    0.86232E-04   -0.15675E-03 11912   0.381E-01    0.134E-01
DAV:   7    -0.598761103364E+03    0.42480E-04   -0.60452E-04 11384   0.204E-01    0.378E-02
DAV:   8    -0.598761102839E+03    0.52500E-06   -0.18405E-04 11232   0.112E-01    0.178E-02
DAV:   9    -0.598761104291E+03   -0.14523E-05   -0.20853E-05  6296   0.445E-02
   1 F= -.59876110E+03 E0= -.59876110E+03  d E =-.405171E-18

S70, as DFT relaxed it:
P-1; a 6.039, b 6.600, c 7.155, α 114.8, β 90.9, γ 98.9
K 2i 0.764 0.567 0.599
Ag 1e 0.500 0.500 0.000
Pb 2i 0.040 0.162 0.769
Pb 1f 0.500 0.000 0.500
Au 1d 0.500 0.000 0.000
O 2i 0.335 0.034 0.246
O 2i 0.405 0.323 0.685
O 2i 0.864 0.153 0.478
K has 5 O at 2.57–2.89 Å; Ag has 2 O at 2.08 Å; Pb has 4 or 6 O at 2.16–2.49 Å; Au has 2 O at 1.98 Å.

The relaxation of S70 on the coarser k-mesh, printed by the script:
step   energy/eV  volume/Å³  force/(eV/Å)  pressure/GPa  cycles
   1   -299.4947    251.499        0.4063         1.478      10
   2  -299.49961    256.554          0.36         0.579      14
   3  -299.53124    254.723        0.0333         0.069      10
   4  -299.53179    254.749        0.0122         0.006      12

VASP's OSZICAR for S70, on the final 4×4×4 k-mesh:
       N       E                     dE             d eps       ncg     rms          rms(c)
DAV:   1    -0.299542217601E+03   -0.29954E+03   -0.26341E+00  9288   0.168E+01    0.307E+00
DAV:   2    -0.299533074319E+03    0.91433E-02   -0.21962E-01 11304   0.518E+00    0.228E+00
DAV:   3    -0.299534006897E+03   -0.93258E-03   -0.49630E-02 11032   0.207E+00    0.780E-01
DAV:   4    -0.299533306164E+03    0.70073E-03   -0.10844E-02 11376   0.137E+00    0.151E-01
DAV:   5    -0.299533182512E+03    0.12365E-03   -0.11874E-03 11504   0.459E-01    0.964E-02
DAV:   6    -0.299533219338E+03   -0.36826E-04   -0.29837E-04 11952   0.164E-01    0.562E-02
DAV:   7    -0.299533206707E+03    0.12631E-04   -0.76726E-05 10312   0.110E-01    0.102E-02
DAV:   8    -0.299533205309E+03    0.13976E-05   -0.87594E-06  6224   0.289E-02
   1 F= -.29953321E+03 E0= -.29953321E+03  d E =-.228471E-16

S159, as DFT relaxed it:
P21; a 6.714, b 11.547, c 7.029, α 90.0, β 118.2, γ 90.0
K 2a 0.624 0.771 0.505
K 2a 0.618 0.029 0.596
Ag 2a 0.556 0.999 0.039
Pb 2a 0.245 0.749 0.809
Pb 2a 0.879 0.737 0.163
Pb 2a 0.094 0.999 0.527
Au 2a 0.103 0.983 0.039
O 2a 0.814 0.577 0.698
O 2a 0.793 0.899 0.298
O 2a 0.104 0.654 0.486
O 2a 0.999 0.900 0.753
O 2a 0.356 0.869 0.637
O 2a 0.645 0.616 0.216
K has 5 O at 2.61–2.84 Å; Ag has 2 O at 2.11–2.14 Å; Pb has 3 or 6 O at 2.15–2.31 Å; Au has 2 O at 1.99–2.03 Å.

The relaxation of S159 on the coarser k-mesh, printed by the script:
step   energy/eV  volume/Å³  force/(eV/Å)  pressure/GPa  cycles
   1  -598.81106    478.054        0.4354           1.6      10
   2   -598.8088    487.676        0.4195         0.773      14
   3  -598.88438    481.216        0.0389         0.134      13
   4   -598.8866    480.457         0.018         0.026      13

VASP's OSZICAR for S159, on the final 4×4×2 k-mesh:
       N       E                     dE             d eps       ncg     rms          rms(c)
DAV:   1    -0.599035167663E+03   -0.59904E+03   -0.57196E+00 10376   0.179E+01    0.448E+00
DAV:   2    -0.598938364648E+03    0.96803E-01   -0.72850E-01 12448   0.818E+00    0.354E+00
DAV:   3    -0.598938753816E+03   -0.38917E-03   -0.11824E-01 12528   0.233E+00    0.198E+00
DAV:   4    -0.598940336151E+03   -0.15823E-02   -0.29761E-02 11816   0.177E+00    0.293E-01
DAV:   5    -0.598938982239E+03    0.13539E-02   -0.49825E-03 12088   0.784E-01    0.131E-01
DAV:   6    -0.598939090836E+03   -0.10860E-03   -0.12491E-03 12712   0.192E-01    0.987E-02
DAV:   7    -0.598939075345E+03    0.15491E-04   -0.16660E-04 10256   0.120E-01    0.426E-02
DAV:   8    -0.598939081429E+03   -0.60841E-05   -0.27655E-05  6416   0.496E-02
   1 F= -.59893908E+03 E0= -.59893908E+03  d E =-.290726E-19

S418, as DFT relaxed it:
P1; a 6.149, b 11.401, c 13.192, α 88.5, β 79.8, γ 82.4
K 0.977 0.724 0.573
K 0.243 0.188 0.611
K 0.739 0.036 0.686
K 0.744 0.716 0.820
K 0.485 0.719 0.069
K 0.784 0.199 0.120
K 0.241 0.026 0.186
K 0.236 0.716 0.321
Ag 0.245 0.587 0.895
Ag 0.503 0.293 0.800
Ag 0.728 0.596 0.398
Ag 0.030 0.294 0.302
Pb 0.472 0.013 0.935
Pb 0.486 0.868 0.504
Pb 0.455 0.569 0.635
Pb 0.953 0.415 0.764
Pb 0.244 0.869 0.749
Pb 0.999 0.143 0.875
Pb 0.956 0.013 0.432
Pb 0.993 0.864 0.003
Pb 0.978 0.566 0.135
Pb 0.484 0.435 0.275
Pb 0.742 0.864 0.247
Pb 0.478 0.140 0.366
Au 0.747 0.300 0.529
Au 0.638 0.464 0.977
Au 0.298 0.286 0.057
Au 0.104 0.471 0.472
O 0.184 0.690 0.733
O 0.306 0.051 0.779
O 0.797 0.284 0.679
O 0.578 0.827 0.657
O 0.153 0.928 0.595
O 0.913 0.921 0.849
O 0.944 0.683 0.986
O 0.590 0.044 0.509
O 0.585 0.502 0.829
O 0.224 0.273 0.915
O 0.351 0.837 0.908
O 0.169 0.466 0.616
O 0.687 0.685 0.229
O 0.798 0.047 0.279
O 0.362 0.277 0.205
O 0.080 0.824 0.157
O 0.655 0.922 0.092
O 0.411 0.916 0.347
O 0.428 0.687 0.490
O 0.094 0.041 0.010
O 0.054 0.503 0.325
O 0.692 0.290 0.380
O 0.844 0.836 0.408
O 0.722 0.445 0.118
K has 4 to 6 O at 2.62–3.15 Å; Ag has 2 or 3 O at 2.11–2.47 Å; Pb has 3 to 6 O at 2.14–2.68 Å; Au has 2 O at 2.01–2.06 Å.

The relaxation of S418 on the coarser k-mesh, printed by the script:
step    energy/eV  volume/Å³  force/(eV/Å)  pressure/GPa  cycles
   1  -1197.35923    911.623           0.5         1.579      11
   2  -1197.33249    895.658        0.5078         2.221      14
   3  -1197.50067    909.837        0.2392         0.724      15
   4  -1197.55329    905.424        0.1045         0.095      12
   5  -1197.55816    907.461        0.1233        -0.141      12
   6  -1197.56448     906.43        0.0831         -0.13      13
   7  -1197.56692    904.319        0.0631        -0.008      13
   8  -1197.56949    903.979        0.0387         0.072      13
   9  -1197.56881    906.473        0.0364        -0.146      11
  10  -1197.56973    904.647        0.0792        -0.144      12
  11  -1197.56946      901.5        0.1306        -0.008      12
  12  -1197.57231    901.943        0.0466         0.079      12
  13  -1197.57249    903.866        0.0439        -0.114      12
  14  -1197.57449    902.253        0.0335        -0.043      14

VASP's OSZICAR for S418, on the final 4×2×2 k-mesh:
       N       E                     dE             d eps       ncg     rms          rms(c)
DAV:   1    -0.119804786749E+04   -0.11980E+04   -0.11142E+01 13280   0.243E+01    0.532E+00
DAV:   2    -0.119762656387E+04    0.42130E+00   -0.25889E+00 13830   0.143E+01    0.580E+00
DAV:   3    -0.119762502209E+04    0.15418E-02   -0.43095E-01 14720   0.320E+00    0.472E+00
DAV:   4    -0.119762168031E+04    0.33418E-02   -0.16587E-01 14210   0.387E+00    0.207E+00
DAV:   5    -0.119759033342E+04    0.31347E-01   -0.72830E-02 14540   0.290E+00    0.806E-01
DAV:   6    -0.119759231111E+04   -0.19777E-02   -0.53443E-02 14130   0.149E+00    0.405E-01
DAV:   7    -0.119759239967E+04   -0.88552E-04   -0.46772E-03 14250   0.343E-01    0.318E-01
DAV:   8    -0.119759242916E+04   -0.29490E-04   -0.51689E-04 13550   0.272E-01    0.229E-01
DAV:   9    -0.119759220371E+04    0.22545E-03   -0.11883E-03 13850   0.318E-01    0.103E-01
DAV:  10    -0.119759220848E+04   -0.47659E-05   -0.42820E-04 13120   0.163E-01    0.445E-02
DAV:  11    -0.119759220367E+04    0.48014E-05   -0.23524E-05  6320   0.496E-02
   1 F= -.11975922E+04 E0= -.11975922E+04  d E =-.727009E-18

S984, as DFT relaxed it:
C2/c; a 11.123, b 6.328, c 12.377, α 90.0, β 95.7, γ 90.0
K 8f 0.740 0.069 0.236
Ag 4e 0.000 0.728 0.750
Pb 8f 0.840 0.007 0.501
Pb 4b 0.000 0.500 0.500
Au 4e 0.000 0.802 0.250
O 8f 0.609 0.222 0.611
O 8f 0.654 0.063 0.912
O 8f 0.927 0.223 0.892
K has 4 O at 2.60–2.74 Å; Ag has 2 O at 2.20 Å; Pb has 3 or 6 O at 2.15–2.32 Å; Au has 2 O at 2.02 Å.

The relaxation of S984 on the coarser k-mesh, printed by the script:
step   energy/eV  volume/Å³  force/(eV/Å)  pressure/GPa  cycles
   1  -598.39743    428.789        0.3053         1.767      11
   2  -598.39272      437.4        0.3329          0.69      14
   3   -598.4681    433.799        0.0543        -0.129      14
   4  -598.47005    433.477        0.0189         0.001      12

VASP's OSZICAR for S984, on the final 4×4×2 k-mesh:
       N       E                     dE             d eps       ncg     rms          rms(c)
DAV:   1    -0.598597267050E+03   -0.59860E+03   -0.61193E+00  7856   0.202E+01    0.444E+00
DAV:   2    -0.598454453961E+03    0.14281E+00   -0.78045E-01  8784   0.934E+00    0.403E+00
DAV:   3    -0.598455228089E+03   -0.77413E-03   -0.13940E-01  8656   0.222E+00    0.291E+00
DAV:   4    -0.598460998383E+03   -0.57703E-02   -0.43628E-02  7800   0.225E+00    0.906E-01
DAV:   5    -0.598455132721E+03    0.58657E-02   -0.13833E-02  8096   0.149E+00    0.342E-01
DAV:   6    -0.598455301512E+03   -0.16879E-03   -0.57835E-03  9072   0.380E-01    0.165E-01
DAV:   7    -0.598455333009E+03   -0.31496E-04   -0.25419E-04  7424   0.948E-02    0.188E-01
DAV:   8    -0.598455339353E+03   -0.63440E-05   -0.10688E-04  7528   0.976E-02    0.972E-02
DAV:   9    -0.598455338116E+03    0.12366E-05   -0.17170E-05  3968   0.419E-02
   1 F= -.59845534E+03 E0= -.59845534E+03  d E =-.131789E-21

S9, as DFT relaxed it:
P2/c; a 5.947, b 12.233, c 6.607, α 90.0, β 99.9, γ 90.0
K 2f 0.500 0.257 0.250
K 2e 0.000 0.248 0.250
Ag 2d 0.500 0.000 0.500
Pb 2f 0.500 0.250 0.750
Pb 2e 0.000 0.104 0.750
Pb 2e 0.000 0.399 0.750
Au 2b 0.500 0.500 0.000
O 4g 0.195 0.250 0.910
O 4g 0.695 0.134 0.960
O 4g 0.692 0.368 0.962
K has 6 O at 2.64–2.83 Å; Ag has 2 O at 2.05 Å; Pb has 4 or 6 O at 2.17–2.52 Å; Au has 2 O at 2.02 Å.

The relaxation of S9 on the coarser k-mesh, printed by the script:
step   energy/eV  volume/Å³  force/(eV/Å)  pressure/GPa  cycles
   1   -599.4765     467.66        0.4165         1.696       8
   2  -599.48407    477.071        0.4198         0.629      14
   3  -599.54324    473.524        0.0237         0.002      14

VASP's OSZICAR for S9, on the final 4×4×2 k-mesh:
       N       E                     dE             d eps       ncg     rms          rms(c)
DAV:   1    -0.599783011777E+03   -0.59978E+03   -0.60511E+00 10592   0.199E+01    0.457E+00
DAV:   2    -0.599641153422E+03    0.14186E+00   -0.83200E-01 12408   0.935E+00    0.387E+00
DAV:   3    -0.599643814711E+03   -0.26613E-02   -0.14321E-01 12576   0.210E+00    0.240E+00
DAV:   4    -0.599646522235E+03   -0.27075E-02   -0.44850E-02 11080   0.223E+00    0.449E-01
DAV:   5    -0.599643013917E+03    0.35083E-02   -0.12212E-02 11016   0.137E+00    0.149E-01
DAV:   6    -0.599643258048E+03   -0.24413E-03   -0.30298E-03 12640   0.272E-01    0.124E-01
DAV:   7    -0.599643260449E+03   -0.24003E-05   -0.13864E-04 10752   0.749E-02    0.110E-01
DAV:   8    -0.599643277358E+03   -0.16909E-04   -0.18647E-04 10936   0.136E-01    0.586E-02
DAV:   9    -0.599643268972E+03    0.83855E-05   -0.51244E-05  8280   0.640E-02    0.309E-02
DAV:  10    -0.599643264168E+03    0.48040E-05   -0.69441E-06  5200   0.292E-02
   1 F= -.59964326E+03 E0= -.59964326E+03  d E =-.963362E-31

S5, as DFT relaxed it:
P1; a 6.947, b 8.081, c 9.507, α 82.3, β 69.5, γ 71.1
K 0.760 0.747 0.752
K 0.001 0.501 0.501
K 0.245 0.254 0.250
K 0.489 0.006 0.995
Ag 0.501 0.000 0.500
Ag 0.744 0.252 0.249
Pb 0.999 0.004 0.500
Pb 0.530 0.327 0.671
Pb 0.967 0.176 0.825
Pb 0.497 0.499 0.999
Pb 0.025 0.823 0.180
Pb 0.471 0.681 0.322
Au 0.994 0.501 0.004
Au 0.258 0.752 0.747
O 0.730 0.428 0.767
O 0.827 0.265 0.434
O 0.183 0.148 0.549
O 0.821 0.856 0.448
O 0.170 0.743 0.568
O 0.762 0.074 0.731
O 0.232 0.930 0.267
O 0.339 0.761 0.928
O 0.683 0.645 0.050
O 0.304 0.358 0.954
O 0.660 0.239 0.065
O 0.269 0.575 0.233
K has 6 O at 2.62–2.85 Å; Ag has 2 O at 2.06 Å; Pb has 4 or 6 O at 2.17–2.60 Å; Au has 2 O at 2.00–2.01 Å.

The relaxation of S5 on the coarser k-mesh, printed by the script:
step   energy/eV  volume/Å³  force/(eV/Å)  pressure/GPa  cycles
   1  -599.60087    468.093        0.4094         1.599       9
   2  -599.59838    477.513        0.4158         0.557      14
   3  -599.66839    472.782        0.0465        -0.012      14
   4  -599.66931    472.397        0.0511         0.043      11
   5  -599.67022    472.619        0.0135        -0.029      13

VASP's OSZICAR for S5, on the final 4×3×3 k-mesh:
       N       E                     dE             d eps       ncg     rms          rms(c)
DAV:   1    -0.599799145253E+03   -0.59980E+03   -0.57524E+00 10108   0.191E+01    0.451E+00
DAV:   2    -0.599686475701E+03    0.11267E+00   -0.71803E-01 11940   0.858E+00    0.367E+00
DAV:   3    -0.599687698053E+03   -0.12224E-02   -0.12078E-01 11540   0.212E+00    0.211E+00
DAV:   4    -0.599689698201E+03   -0.20001E-02   -0.34436E-02 10692   0.196E+00    0.398E-01
DAV:   5    -0.599687708562E+03    0.19896E-02   -0.86050E-03 11244   0.103E+00    0.164E-01
DAV:   6    -0.599687851663E+03   -0.14310E-03   -0.16794E-03 11844   0.210E-01    0.105E-01
DAV:   7    -0.599687840615E+03    0.11048E-04   -0.77046E-05  8444   0.780E-02    0.599E-02
DAV:   8    -0.599687847706E+03   -0.70910E-05   -0.48656E-05  7484   0.540E-02
   1 F= -.59968785E+03 E0= -.59968785E+03  d E =-.209336E-61
